# Inelastic neutron scattering: KLuBr4, polymorph S4

The nominal charges in KLuBr4 are K +1, Lu +3 and Br -1.

Inelastic neutron scattering of polymorph S4: peaks of a powder's coherent one-phonon spectrum at 20 K, from the learned potential's phonons, averaged over Q from 2 to 10 1/Å
A peak is a bin, 0.34 meV wide, that stands over three combined standard errors above the dip between it and any higher one. The search starts after the first bin that lies wholly above 0.1 THz, and at most the ten highest are listed.
| Energy (meV) | THz | S (fm² per meV and atom) | Standard error of S over ten batches of directions |
| --- | --- | --- | --- |
| 2.2 | 0.53 | 0.6831 | ±0.0178 |
| 5.2 | 1.27 | 0.3585 | ±0.0066 |
| 6.6 | 1.59 | 0.4525 | ±0.0084 |
| 9.6 | 2.33 | 0.2160 | ±0.0037 |
| 13.7 | 3.31 | 0.1014 | ±0.0020 |
| 15.4 | 3.72 | 0.0802 | ±0.0018 |
| 17.1 | 4.12 | 0.1851 | ±0.0028 |
| 19.8 | 4.78 | 0.0878 | ±0.0024 |
| 21.1 | 5.10 | 0.0995 | ±0.0018 |
| 22.5 | 5.43 | 0.0792 | ±0.0019 |

Limits and warnings
The bars cover the sampling alone. Incoherent scattering, absorption, scattering by several phonons and the modes' widths are left out, as is which Q and E an instrument can reach.
With the force constants interpolated between the supercell's own wave vectors, S4 has imaginary modes down to 0.19i THz, which are left out of any sum that meets them. At q = (0, −2/7, 1/7) in the conventional cell's reciprocal axes, interpolation gives 0.19i THz, and a supercell that holds that wave vector gives 0.19 THz. So that mode is an artefact of the interpolation.
In S4 52% of the rms force at 600 K isn't harmonic, so its values at that temperature and above are rough.
For K in S4 55% of the rms force isn't harmonic at 300 K, so that element's motion is rough from there.
No separate long-range electric term is added to the phonons, so the splitting of longitudinal from transverse optical modes is missing at Γ and rough near it.

Wall time and hardware
The phonons, the pair distributions and the neutron spectra together, in the learned potential, for S4 (48 atoms in the cell): 22 s on one H100 and 20 CPU cores, both shared with up to five other calculations.
